# A search for the first reaction for S99: Fr3Pd5

Its self-consistent runs, the preliminary ones and those for corrections included. Energies and band edges depend on the cutoff and k-points, and different programs and functionals share no zero
| Program | Functional | Cutoff (eV) | Cell | Å³/atom | k-points | Energy (eV) | Pressure (GPa) | Largest force (eV/Å) |
| --- | --- | --- | --- | --- | --- | --- | --- | --- |
| VASP | r2scan+rvv10 (spin) | 500 | Fr2Pd3 | 39.167 | 12 | −187.03340 |  | 0.0529 |
| VASP | r2scan+rvv10 | 600 | Fr2Pd3 | 34.993 | 18 | −187.04615 | 0.001 | 0.0167 |
| VASP | r2scan+rvv10 | 600 | Fr2Pd3 | 35.082 | 18 | −187.02482 | −0.026 | 0.0199 |
| VASP | r2scan+rvv10 (spin) | 500 | Fr2Pd3 | 35.082 | 43 | −187.02520 |  | 0.0616 |
| VASP | r2scan+rvv10 | 500 | Fr2Pd3 | 35.082 | 43 | −187.02520 |  | 0.0602 |
| VASP | r2scan+rvv10 | 600 | Fr2Pd3 | 35.082 | 82 | −187.09971 | −0.124 | 0.0605 |
| VASP | r2scan+rvv10 | 600 | C1O2 | 650.000 | 1 | −25.19197 | −0.000 | 0.0070 |
| VASP | r2scan+rvv10 | 600 | C1O2 | 650.000 | 1 | −25.19196 | −0.000 | 0.0071 |
| VASP | r2scan+rvv10 (spin) | 500 | C4O8 | 17.268 | 4 | −101.83379 |  | 0.3835 |
| VASP | r2scan+rvv10 | 600 | C4O8 | 13.412 | 4 | −102.13508 | −0.073 | 0.0234 |
| VASP | r2scan+rvv10 | 600 | C4O8 | 13.446 | 4 | −102.13466 | −0.009 | 0.0006 |
| VASP | r2scan+rvv10 | 600 | C4O8 | 13.446 | 15 | −102.13500 | −0.185 | 0.0004 |
| VASP | r2scan+rvv10 (spin) | 500 | C4O8 | 14.733 | 6 | −102.00402 |  | 0.3249 |
| VASP | r2scan+rvv10 | 600 | C4O8 | 13.441 | 4 | −102.13432 | −0.039 | 0.0099 |
| VASP | r2scan+rvv10 | 600 | C4O8 | 13.441 | 15 | −102.13514 | −0.208 | 0.0097 |
| VASP | r2scan+rvv10 (spin) | 500 | C2O4 | 14.759 | 18 | −50.96311 |  | 0.3321 |
| VASP | r2scan+rvv10 | 600 | C2O4 | 13.429 | 15 | −51.01568 | −0.078 | 0.0307 |
| VASP | r2scan+rvv10 | 600 | C2O4 | 13.429 | 60 | −51.01582 | −0.232 | 0.0301 |
| VASP | r2scan+rvv10 (spin) | 500 | Fr1C8 | 14.845 | 8 | −141.40923 |  | 0.1503 |
| VASP | r2scan+rvv10 | 600 | Fr1C8 | 14.511 | 15 | −141.46972 | −0.034 | 0.0033 |
| VASP | r2scan+rvv10 | 600 | Fr1C8 | 14.511 | 40 | −141.47901 | −0.448 | 0.0726 |
| VASP | r2scan+rvv10 (spin) | 500 | C12Fr2 | 13.821 | 10 | −243.33969 |  | 0.0096 |
| VASP | r2scan+rvv10 | 600 | C12Fr2 | 13.882 | 10 | −243.46681 | −0.004 | 0.0012 |
| VASP | r2scan+rvv10 | 600 | C12Fr2 | 13.882 | 36 | −243.24453 | 0.394 | 0.0265 |
| VASP | r2scan+rvv10 (spin) | 500 | Fr1C12 | 11.225 | 10 | −180.84863 |  | 0.0894 |
| VASP | r2scan+rvv10 | 600 | Fr1C12 | 11.526 | 10 | −180.93174 | 0.022 | 0.0023 |
| VASP | r2scan+rvv10 | 600 | Fr1C12 | 11.526 | 36 | −180.87367 | 0.013 | 0.0307 |
| VASP | r2scan+rvv10 (spin) | 500 | Fr21O3 | 101.151 | 4 | −1327.85092 |  | 0.1559 |
| VASP | r2scan+rvv10 | 600 | Fr21O3 | 86.860 | 4 | −1327.84016 | −0.007 | 0.0406 |
| VASP | r2scan+rvv10 | 600 | Fr21O3 | 86.860 | 9 | −1327.92864 | 0.003 | 0.0501 |
| VASP | r2scan+rvv10 (spin) | 500 | Fr1C6 | 14.289 | 10 | −121.54848 |  | 0.0055 |
| VASP | r2scan+rvv10 | 600 | Fr1C6 | 13.907 | 15 | −121.70702 | −0.133 | 0.0125 |
| VASP | r2scan+rvv10 | 600 | Fr1C6 | 13.907 | 48 | −121.60155 | 0.266 | 0.0600 |
| VASP | r2scan+rvv10 (spin) | 500 | Fr2C16 | 14.244 | 8 | −283.01771 |  | 0.1068 |
| VASP | r2scan+rvv10 | 600 | Fr2C16 | 14.514 | 12 | −283.05590 | 0.029 | 0.0103 |
| VASP | r2scan+rvv10 | 600 | Fr2C16 | 14.514 | 48 | −283.04557 | 0.022 | 0.1914 |
| VASP | r2scan+rvv10 | 600 | Fr2C16 | 14.477 | 48 | −283.04994 | −0.015 | 0.0321 |
| VASP | r2scan+rvv10 (spin) | 500 | Fr18O4 | 81.388 | 3 | −1151.24124 |  | 0.1087 |
| VASP | r2scan+rvv10 (spin) | 600 | Fr18O4 | 71.676 | 4 | −1151.28393 | −0.007 | 0.0336 |
| VASP | r2scan+rvv10 (spin) | 600 | Fr18O4 | 71.751 | 4 | −1151.28414 | −0.007 | 0.0303 |
| VASP | r2scan+rvv10 | 600 | Fr18O4 | 71.751 | 15 | −1151.26047 | 0.005 | 0.0336 |
